# A pull to the peak of the stress for F3-1: Lu9Nb2Tl

Its self-consistent runs, the preliminary ones and those for corrections included. Energies and band edges depend on the cutoff and k-points, and different programs and functionals share no zero
| Program | Functional | Cutoff (eV) | Cell | Å³/atom | k-points | Energy (eV) | Pressure (GPa) | Largest force (eV/Å) |
| --- | --- | --- | --- | --- | --- | --- | --- | --- |
| Our DFT code | r2scan+rvv10 | 500 | Lu36Nb8Tl4 | 25.777 | 20 | −612991.71268 | −0.001 | 0.0022 |
| Our DFT code | r2scan+rvv10 | 500 | Lu36Nb8Tl4 | 25.777 | 35 | −612991.72547 | 0.004 | 0.0373 |
| Our DFT code | r2scan+rvv10 | 500 | Lu36Nb8Tl4 | 25.889 | 27 | −612991.69414 | −0.229 | 0.0010 |
| Our DFT code | r2scan+rvv10 | 500 | Lu36Nb8Tl4 | 26.185 | 27 | −612991.64907 | −0.809 | 0.0003 |
| Our DFT code | r2scan+rvv10 | 500 | Lu36Nb8Tl4 | 26.105 | 27 | −612991.66648 | −0.658 | 0.0005 |
| Our DFT code | r2scan+rvv10 | 500 | Lu36Nb8Tl4 | 25.854 | 27 | −612991.69485 | −0.159 | 0.0002 |
| Our DFT code | r2scan+rvv10 | 500 | Lu36Nb8Tl4 | 26.070 | 27 | −612991.40697 | −0.645 | 0.0011 |
| Our DFT code | r2scan+rvv10 | 500 | Lu36Nb8Tl4 | 26.075 | 27 | −612991.40879 | −0.656 | 0.0008 |
| Our DFT code | r2scan+rvv10 | 500 | Lu36Nb8Tl4 | 26.329 | 27 | −612990.49244 | −1.158 | 0.0012 |
| Our DFT code | r2scan+rvv10 | 500 | Lu36Nb8Tl4 | 26.450 | 27 | −612990.49701 | −1.389 | 0.0009 |
| Our DFT code | r2scan+rvv10 | 500 | Lu36Nb8Tl4 | 26.786 | 27 | −612989.01611 | −1.878 | 0.0053 |
| Our DFT code | r2scan+rvv10 | 500 | Lu36Nb8Tl4 | 26.822 | 27 | −612989.01661 | −1.955 | 0.0091 |
| Our DFT code | r2scan+rvv10 | 500 | Lu36Nb8Tl4 | 27.158 | 27 | −612987.12948 | −2.388 | 0.0061 |
| Our DFT code | r2scan+rvv10 | 500 | Lu36Nb8Tl4 | 27.221 | 27 | −612987.13206 | −2.492 | 0.0077 |
| Our DFT code | r2scan+rvv10 | 500 | Lu36Nb8Tl4 | 27.324 | 27 | −612987.13883 | −2.666 | 0.0059 |
| Our DFT code | r2scan+rvv10 | 500 | Lu36Nb8Tl4 | 27.593 | 27 | −612987.21194 | −3.068 | 0.0066 |
| Our DFT code | r2scan+rvv10 | 500 | Lu36Nb8Tl4 | 27.830 | 27 | −612987.39539 | −3.290 | 0.0020 |
| Our DFT code | r2scan+rvv10 | 500 | Lu36Nb8Tl4 | 28.037 | 27 | −612987.61311 | −3.520 | 0.0054 |
| Our DFT code | r2scan+rvv10 | 500 | Lu36Nb8Tl4 | 28.023 | 27 | −612988.09947 | −3.415 | 0.0019 |
| Our DFT code | r2scan+rvv10 | 500 | Lu36Nb8Tl4 | 27.973 | 27 | −612988.64308 | −3.407 | 0.0073 |
| Our DFT code | r2scan+rvv10 | 500 | Lu36Nb8Tl4 | 27.339 | 27 | −612989.66027 | −2.477 | 0.0017 |
| Our DFT code | r2scan+rvv10 | 500 | Lu36Nb8Tl4 | 26.258 | 27 | −612990.70051 | −0.601 | 0.0018 |
| Our DFT code | r2scan+rvv10 | 500 | Lu36Nb8Tl4 | 24.941 | 27 | −612991.00883 | 2.440 | 0.0022 |
| Our DFT code | r2scan+rvv10 | 500 | Lu36Nb8Tl4 | 25.364 | 27 | −612991.05443 | 1.348 | 0.0045 |
| Our DFT code | r2scan+rvv10 | 500 | Lu36Nb8Tl4 | 25.282 | 27 | −612991.06428 | 1.557 | 0.0057 |
| Our DFT code | r2scan+rvv10 | 500 | Lu36Nb8Tl4 | 26.641 | 27 | −612989.81384 | −1.704 | 0.0033 |
| Our DFT code | r2scan+rvv10 | 500 | Lu36Nb8Tl4 | 26.995 | 27 | −612988.12377 | −2.177 | 0.0046 |
| Our DFT code | r2scan+rvv10 | 500 | Lu36Nb8Tl4 | 26.909 | 27 | −612988.58260 | −2.062 | 0.0063 |
| Our DFT code | r2scan+rvv10 | 500 | Lu36Nb8Tl4 | 27.077 | 27 | −612987.63897 | −2.286 | 0.0081 |
| Our DFT code | r2scan+rvv10 | 500 | Lu36Nb8Tl4 | 27.116 | 27 | −612987.64033 | −2.351 | 0.0036 |
| Our DFT code | r2scan+rvv10 | 500 | Lu36Nb8Tl4 | 27.175 | 27 | −612987.64258 | −2.451 | 0.0038 |
| Our DFT code | r2scan+rvv10 | 500 | Lu36Nb8Tl4 | 27.407 | 27 | −612987.66778 | −2.825 | 0.0091 |
| Our DFT code | r2scan+rvv10 | 500 | Lu36Nb8Tl4 | 27.606 | 27 | −612987.76287 | −2.994 | 0.0071 |
| Our DFT code | r2scan+rvv10 | 500 | Lu36Nb8Tl4 | 27.776 | 27 | −612987.94221 | −3.143 | 0.0051 |
| Our DFT code | r2scan+rvv10 | 500 | Lu36Nb8Tl4 | 27.866 | 27 | −612988.14856 | −3.226 | 0.0020 |
| Our DFT code | r2scan+rvv10 | 500 | Lu36Nb8Tl4 | 27.751 | 27 | −612988.68625 | −3.016 | 0.0015 |
| Our DFT code | r2scan+rvv10 | 500 | Lu36Nb8Tl4 | 27.577 | 27 | −612989.04783 | −2.769 | 0.0014 |
| Our DFT code | r2scan+rvv10 | 500 | Lu36Nb8Tl4 | 27.044 | 27 | −612989.66273 | −1.895 | 0.0022 |
| Our DFT code | r2scan+rvv10 | 500 | Lu36Nb8Tl4 | 25.875 | 27 | −612990.56708 | 0.267 | 0.0030 |
| Our DFT code | r2scan+rvv10 | 500 | Lu36Nb8Tl4 | 24.903 | 27 | −612990.67647 | 2.582 | 0.0022 |
| Our DFT code | r2scan+rvv10 | 500 | Lu36Nb8Tl4 | 25.278 | 27 | −612990.72993 | 1.615 | 0.0050 |
